# A search for the first reaction for S1: Rb3Cu2SeBr3

Its self-consistent runs, the preliminary ones and those for corrections included. Energies and band edges depend on the cutoff and k-points, and different programs and functionals share no zero
| Program | Functional | Cutoff (eV) | Cell | Å³/atom | k-points | Energy (eV) | Pressure (GPa) | Largest force (eV/Å) |
| --- | --- | --- | --- | --- | --- | --- | --- | --- |
| VASP | r2scan+rvv10 (spin) | 500 | Rb1Br1 | 35.125 | 10 | −32.89700 |  | 0.0000 |
| VASP | r2scan+rvv10 | 600 | Rb1Br1 | 33.980 | 8 | −32.90203 | 0.019 | 0.0000 |
| VASP | r2scan+rvv10 | 600 | Rb1Br1 | 33.980 | 20 | −32.90230 | 0.028 | 0.0000 |
| VASP | r2scan+rvv10 (spin) | 500 | Cu6Se4 | 17.336 | 8 | −121.78538 |  | 0.0428 |
| VASP | r2scan+rvv10 (spin) | 600 | Cu6Se4 | 17.065 | 12 | −121.77541 | 0.052 | 0.0056 |
| VASP | r2scan+rvv10 | 500 | Cu6Se4 | 17.065 | 26 | −121.79115 |  | 0.0293 |
| VASP | r2scan+rvv10 (spin) | 500 | Cu6Se4 | 17.065 | 26 | −121.79847 |  | 0.0217 |
| VASP | r2scan+rvv10 (spin) | 600 | Cu6Se4 | 17.065 | 42 | −121.77270 | −0.038 | 0.0101 |
| VASP | r2scan+rvv10 (spin) | 500 | Rb1Br1 | 41.707 | 8 | −32.89345 |  | 0.0000 |
| VASP | r2scan+rvv10 | 600 | Rb1Br1 | 40.230 | 8 | −32.89887 | 0.018 | 0.0000 |
| VASP | r2scan+rvv10 | 600 | Rb1Br1 | 40.230 | 16 | −32.89905 | 0.025 | 0.0000 |
| VASP | r2scan+rvv10 (spin) | 500 | Cu2O2 | 10.677 | 42 | −35.73753 |  | 0.0055 |
| VASP | r2scan+rvv10 (spin) | 600 | Cu2O2 | 10.638 | 57 | −35.72753 | −0.049 | 0.0028 |
| VASP | r2scan+rvv10 | 500 | Cu2O2 | 10.638 | 86 | −35.61277 |  | 0.0047 |
| VASP | r2scan+rvv10 (spin) | 500 | Cu2O2 | 10.638 | 86 | −35.73979 |  | 0.0046 |
| VASP | r2scan+rvv10 (spin) | 500 | Cu2O2 | 10.638 | 86 | −35.78829 |  | 0.0045 |
| VASP | r2scan+rvv10 (spin) | 500 | Cu4O4 | 10.638 | 48 | −71.57899 |  | 0.0021 |
| VASP | r2scan+rvv10 (spin) | 500 | Cu4O4 | 10.638 | 48 | −71.57279 |  | 0.0023 |
| VASP | r2scan+rvv10 (spin) | 500 | Cu4O4 | 10.638 | 50 | −71.60525 |  | 0.1669 |
| VASP | r2scan+rvv10 (spin) | 500 | Cu2O2 | 10.638 | 95 | −35.73916 |  | 0.0037 |
| VASP | r2scan+rvv10 (spin) | 500 | Cu8O8 | 10.638 | 24 | −143.19532 |  | 0.0030 |
| VASP | r2scan+rvv10 (spin) | 500 | Cu4O4 | 10.638 | 44 | −71.63943 |  | 0.0031 |
| VASP | r2scan+rvv10 (spin) | 500 | Cu2O2 | 10.638 | 88 | −35.73871 |  | 0.0046 |
| VASP | r2scan+rvv10 (spin) | 600 | Cu4O4 | 10.656 | 21 | −71.61366 | 0.122 | 0.0061 |
| VASP | r2scan+rvv10 | 600 | Cu2O2 | 10.624 | 57 | −35.60777 | −0.077 | 0.0116 |
| VASP | r2scan+rvv10 (spin) | 600 | Cu4O4 | 10.656 | 58 | −71.61335 | −0.025 | 0.0073 |
| VASP | r2scan+rvv10 | 600 | Cu2O2 | 10.624 | 728 | −35.60752 | −0.065 | 0.0120 |
